# Charges and bonding: CuBPbBr7, polymorph S11

The nominal charges in CuBPbBr7 are Cu +2, B +3, Pb +2 and Br -1.

Charges and bonding of CuBPbBr7 in polymorph S11
Structure: S11 (P1), 20 atoms
Spins: parallel, the lowest order found in this cell; U − J: Cu 3.1 eV, as calculated in VASP for this composition, chosen within the range tried to match HSE06's moment
Method: Bader basins of the density in r²SCAN+U with rVV10, by critic2

Bader charges (e) and basin volumes (Å³), as each element's mean (± is the change with lighter settings and to HSE06, and at least 0.01)
Cu: +0.87 ± 0.01, nominal charge +2, volume 12.4
B: +1.71 ± 0.03, nominal charge +3, volume 4.8
Pb: +1.17 ± 0.04, nominal charge +2, volume 26.3
Br: -0.54 ± 0.01, nominal charge -1, volume 37.1, sites from -0.63 to -0.43
Nominal charges are assumed with the formula, for every polymorph alike, and need not be this structure's oxidation states

Hirshfeld charges (e), as each element's mean
Cu +0.31, B +0.13, Pb +0.38, Br -0.12

Least density on the line between neighbours (e/Å³), as a mean, with their mean distance and the ELF there
B–Br: 0.95 at 1.90 Å, ELF 0.84
Cu–Br: 0.43 at 2.42 Å, ELF 0.28
Pb–Br: 0.20 at 3.08 Å, ELF 0.19
Only the outer shell of B counts in this ELF, which raises it beside that element even where a bond is ionic. A high value there doesn't show covalent bonding.

Range of the smooth density's electrostatic energy at the nuclei, among each element's sites (eV; not core levels: no exchange, correlation or one-centre terms)
Cu 0.00, B 0.01, Pb 0.00, Br 0.80

Moments of 0.1 μB or more, in spheres (radii Cu 1.09 Å, Br 0.86 Å; the spin outside is missed, so projected moments can be larger)
Cu +0.57, +0.57; Br +0.10, +0.10

Wall time and hardware
r²SCAN+rVV10+U, self-consistent (for the charges), in VASP at 600 eV, 20 atoms of S11 (P1), 14 k-points, 106 bands: 483 s on 16 CPU cores (AMD EPYC)
r²SCAN+rVV10+U, ELF of converged orbitals (for the charges), in VASP at 600 eV, 20 atoms of S11 (P1), 14 k-points, 108 bands: 10 s on 16 CPU cores (AMD EPYC)
r²SCAN+U, self-consistent (for the charges' error bars), in VASP at 500 eV, 20 atoms of S11 (P1), 4 k-points, 108 bands: 173 s on 16 CPU cores (AMD EPYC)
HSE06, self-consistent from converged r²SCAN+U orbitals (for the charges' error bars), in VASP at 500 eV, 20 atoms of S11 (P1), 4 k-points, 96 bands: 1072 s on 16 CPU cores (AMD EPYC)
Bader basins in critic2, 20 atoms of S11 (P1), grid 64×90×360: 7.4 s with 16 CPU threads (AMD EPYC)
Hirshfeld charges in critic2, 20 atoms of S11 (P1), grid 64×90×360: 9.2 s with 16 CPU threads (AMD EPYC)
